# Local structure and the atoms' vibrations: Sm4Au3Br11, polymorph S3

The nominal charges in Sm4Au3Br11 are Sm +2, Au +1 and Br -1.

Local structure and the atoms' vibrations of polymorph S3: near contacts, from the learned potential's harmonic phonons
| Pair | Contacts in the primitive cell | Mean length (Å) | Static variance (Å²) | Thermal σ² at 20 K (Å²) | At 300 K | Range of lengths (Å) | Range of σ² at 300 K |
| --- | --- | --- | --- | --- | --- | --- | --- |
| Sm–Br | 56 | 2.990 | 0.0086 | 0.0027 | 0.0108 | 2.839 to 3.187 | 0.0060 to 0.0223 |
| Au–Br | 2 | 2.583 | 0.0000 | 0.0020 | 0.0070 | 2.583 to 2.583 | 0.0070 to 0.0070 |
| Sm–Au | 8 | 2.986 | 0.0009 | 0.0020 | 0.0092 | 2.947 to 3.017 | 0.0079 to 0.0104 |
| Au–Au from 2.60 Å | 9 | 2.678 | 0.0057 | 0.0013 | 0.0050 | 2.597 to 2.815 | 0.0031 to 0.0087 |
| Au–Au from 3.17 Å | 2 | 3.170 | 0.0000 | 0.0032 | 0.0285 | 3.170 to 3.170 | 0.0285 to 0.0285 |

The atoms' vibrations in S3, where β is the reduced partition function ratio for a nominal isotope one unit heavier than the element's mean mass
| Element | Kinetic energy at 300 K (meV) | Mean force constant (N/m) | 1000 ln β per mass unit at 300 K | At 600 K |
| --- | --- | --- | --- | --- |
| Br | 39.80 | 65 | 0.49 | 0.12 |
| Sm | 39.74 | 116 | 0.25 | 0.06 |
| Au | 39.58 | 126 | 0.16 | 0.04 |

Limits and warnings
The motion is harmonic, so the peaks are symmetric. These values have no error bar of their own.
The potential has no spins, so magnetic order, its heat capacity and its coupling to the lattice are left out.
For Sm in S3 41% of the rms force isn't harmonic at 600 K, so that element's motion is rough from there.
No separate long-range electric term is added to the phonons, so the splitting of longitudinal from transverse optical modes is missing at Γ and rough near it.
Neutrons are strongly absorbed by natural Sm, and that absorption is left out.

Wall time and hardware
The phonons, the pair distributions and the neutron spectra together, in the learned potential, for S3 (36 atoms in the cell): 28 s on one H100 and 20 CPU cores, both shared with up to five other calculations.
